# Excerpts of the magnetic runs: AlAsXeO5 (part 2 of 3)

These runs are our DFT code's, and start from VASP's structure. Unless another functional is named they are based on r²SCAN, with a Hubbard U where the polymorph has one.

The nominal charges in AlAsXeO5 are Al +3, As +5, Xe +2 and O -2.


Our DFT code, high-frequency dielectric tensor by linear response in HSE06, polymorph S17, and the hybrid's share of exact exchange
  2.162    0.000    0.000
  0.000    2.190   -0.001
  0.000   -0.001    2.136
3 / trace = 3 / 6.488 = 0.462
Our DFT code warned that the k-mesh looks too coarse for this response.

On the structure relaxed in r2SCAN+EpsX+D4, polymorph S17 (64 atoms, C2/m, 20.488 Å³ an atom). The gaps are between the points of a coarse k-mesh, and so are upper limits
method and order                E (eV)         gap (eV)  net moment (μB)  moments (μB)
r2SCAN+EpsX+D4, lowest order    -109262.09974  7.273     0.0              O |m| 0.00 to 0.57
r2SCAN+EpsX+D4, parallel spins  -109262.09964  7.254     8.0              O |m| 0.00 to 0.57
HSE06+D4, lowest order          -109081.17999  3.962     0.0              O |m| 0.00 to 0.54

The lowest order's own cell after that relaxation, and its moments over 0.3 μB, polymorph S17
a =   5.4962   0.0000  -0.0025  (Å; length 5.496)
b =   0.0001   9.5139   0.1341  (Å; length 9.515)
c =  -2.7386  -4.3329  25.0158  (Å; length 25.536)
element  fractional position   moment (μB)
O        0.7618 0.1143 0.0379  +0.57
O        0.9777 0.2947 0.4691  -0.57
O        0.4544 0.7753 0.4228  +0.57
O        0.2854 0.6336 0.0849  -0.57
O        0.2622 0.6143 0.0382  -0.57
O        0.4776 0.7950 0.4695  +0.57
O        0.9543 0.2756 0.4225  -0.57
O        0.7851 0.1336 0.0846  +0.57

Starting structure, polymorph S2, as r²SCAN+rVV10 relaxed it
atoms  volume (Å³ an atom)
64     19.765

The state that goes on, after relaxation of the cell and atoms in r²SCAN+D4, polymorph S2
state    atoms  volume (Å³ an atom)  space group  E (eV)         gap (eV)  moments (μB)
start 1  64     20.337               P1           -109296.31512  2.096     O |m| 0.00 to 0.57

The primitive cell to which the supercells and wavevectors below refer, and its spins, polymorph S2
a =   5.5400   0.0002  -0.0026  (Å; length 5.540)
b =   0.0002   9.6108   0.0063  (Å; length 9.611)
c =  -2.7664  -4.3435  24.4437  (Å; length 24.980)
element  fractional position   moment (μB)
O        0.2648 0.8751 0.0282  +0.57
O        0.9916 0.5811 0.4793  +0.57
O        0.4669 0.0587 0.4301  +0.57
O        0.7895 0.3971 0.0781  +0.57

Collinear spin orders in r²SCAN, polymorph S2, with each oxygen molecule as one spin at its centre: the lowest 14 of 16, each against parallel spins in its own supercell (rows of the matrix on the primitive cell)
supercell    spins     above parallel (meV a primitive cell)  gap (eV)
100/010/001  uudd      -0.440                                 2.11
100/010/001  udud      -0.439                                 2.11
101/011/002  uuuddddu  -0.435                                 2.11
101/010/002  uudddduu  -0.435                                 2.12
101/010/002  uuuddddu  -0.434                                 2.12
101/010/002  uududdud  -0.434                                 2.12
101/010/002  uuuudddd  -0.433                                 2.12
101/011/002  uududdud  -0.433                                 2.11
100/011/002  uudddduu  -0.221                                 2.10
100/011/002  ududdudu  -0.221                                 2.10
100/011/002  uuuddddu  -0.221                                 2.10
100/011/002  uududdud  -0.221                                 2.10
100/011/002  uuuudddd  -0.220                                 2.10
100/011/002  udduduud  -0.220                                 2.10

The order that is called the lowest from here on, polymorph S2
uudd in 100/010/001

Heisenberg fit, E = −Σ J s·s′ over pairs of unit spins within 13.61 Å, polymorph S2: 16 orders, rms energy 0.339 meV, rms miss of an order that is left out 0.002 meV
pair  distance (Å)  pairs a cell  J (meV)         error (meV)
O–O   5.54–5.55     12            -0.027          0.000
O–O   9.60–9.61     12            -0.000          0.000
O–O   9.81–9.82     2             not determined
O–O   11.08–11.09   12            -0.000          0.000
O–O   11.26–11.28   7             0.000           0.000
O–O   11.28–11.29   5             0.000           0.000

Our DFT code, HSE06, polymorph S2, the lowest order, run in supercell 100/010/001
Crystal: 64 atoms, lattice volume = 1301.563 Å³
Magnetization: 0.0000 μB (224.0000 up, 224.0000 down)
Absolute magnetization: 8.3093 μB (∫|ρ↑−ρ↓|, with the PAW one-centre terms)
E sigma→0 (E₀):  -109072.497203 eV

Our DFT code, HSE06, polymorph S2, a rival (udud in 100/010/001), run in supercell 100/010/001
Crystal: 64 atoms, lattice volume = 1301.563 Å³
Magnetization: 0.0000 μB (224.0000 up, 224.0000 down)
Absolute magnetization: 8.3094 μB (∫|ρ↑−ρ↓|, with the PAW one-centre terms)
E sigma→0 (E₀):  -109072.497203 eV

That rival above the lowest order, polymorph S2. It is the closest among the orders that fit one supercell with the lowest, kept their moments before the hybrid and differ from it in the fitted pairs' alignments. The hybrid's difference is rounded to a hundredth of a meV
functional  meV a primitive cell
r²SCAN      0.001
HSE06       0.000

Classical Monte Carlo on the fitted couplings, without anisotropy, polymorph S2. Those that aren't determined keep the damped fit's own values. The order parameter m is the root of the spins' share in their strongest wavevector, and the other columns are the largest cell's. χ is from the net moment's mean square with nothing subtracted, so in a cell with a net moment it grows with the cell
T (K)   m, 480 spins  m, 896 spins  m, 3840 spins  C (k_B a spin)  χ (μB/T a spin)  net moment / saturation  wavevector
0.0127  0.737         0.824         0.526          0.91            0.306            0.002                    0.35 0 0.25
0.0169  0.895         0.851         0.598          0.98            0.283            0.002                    0.35 0 0.75
0.0224  0.704         0.780         0.619          0.88            0.294            0.002                    0.35 0 0.25
0.0297  0.708         0.837         0.611          1.20            0.29             0.003                    0.35 0 0
0.0394  0.693         0.658         0.591          1.42            0.315            0.003                    0.35 0 0.25
0.0524  0.701         0.647         0.517          1.22            0.308            0.004                    0.35 0 0.75
0.0695  0.626         0.614         0.506          1.20            0.329            0.004                    0.35 0 0
0.0922  0.544         0.513         0.364          1.87            0.317            0.005                    0.35 0 0.25
0.122   0.348         0.274         0.153          1.14            0.319            0.005                    0.35 0 0.5
0.162   0.254         0.195         0.107          0.71            0.338            0.007                    0.35 0 0.75
0.215   0.215         0.166         0.087          0.52            0.243            0.006                    0.3 0 0

Peaks in that Monte Carlo, polymorph S2
spins  peak of m's variance (K)  maximum of smoothed C (K)  its height (k_B a spin)
480    0.06                      0.106                      1.85
896    0.03                      0.099                      1.95
3840   0.02                      0.099                      2.07
peak of m's variance for 8 sets of couplings drawn from the fit's errors, each cooled through half as many temperatures, 480 spins (K): 0.02, 0.03, 0.04, 0.04, 0.02, 0.03, 0.05, 0.04
their standard deviation (K): 0.01
m at the lowest temperature (0.0127 K), from the smallest cell to the largest: 0.737, 0.824, 0.526
the largest cell's strongest wavevector at the 7 temperatures below the peak: 0.35 0 0.75 at 4; 0.35 0 0.25 at 2; 0.35 0 0 at 1
its highest m there: 0.619, too low to establish an order with one wavevector
m stays large well above the peak of its variance, so that peak may lie below the temperature at which the order is lost

The lowest order after its own relaxation in r²SCAN+D4, polymorph S2
state         atoms  volume (Å³ an atom)  space group  E (eV)         gap (eV)  moments (μB)
lowest order  64     20.337               P1           -109296.31556  2.121     O |m| 0.00 to 0.57


Our DFT code, the lowest of the runs with spin–orbit coupling, polymorph S2. Fully relativistic potentials give this energy a zero of its own
Magnetization: |M| = 0.0000 μB,  M = (+0.0000, -0.0000, -0.0000) μB
E sigma→0 (E₀):  -109273.536627 eV



Our DFT code, high-frequency dielectric tensor by linear response in HSE06, polymorph S2, and the hybrid's share of exact exchange
  2.221    0.000    0.000
  0.000    2.249    0.004
  0.000    0.004    2.194
3 / trace = 3 / 6.664 = 0.45
Our DFT code warned that the k-mesh looks too coarse for this response.

On the structure relaxed in r2SCAN+EpsX+D4, polymorph S2 (64 atoms, C2/m, 19.664 Å³ an atom). The gaps are between the points of a coarse k-mesh, and so are upper limits
method and order                E (eV)         gap (eV)  net moment (μB)  moments (μB)
r2SCAN+EpsX+D4, lowest order    -109262.91825  6.875     0.0              O |m| 0.00 to 0.57
r2SCAN+EpsX+D4, parallel spins  -109262.91814  6.854     8.0              O |m| 0.00 to 0.57
HSE06+D4, lowest order          -109081.25113  3.698     0.0              O |m| 0.00 to 0.54

The lowest order's own cell after that relaxation, and its moments over 0.3 μB, polymorph S2
a =   5.5002   0.0001  -0.0020  (Å; length 5.500)
b =  -0.0000   9.5301   0.0107  (Å; length 9.530)
c =  -2.7442  -4.2956  24.0049  (Å; length 24.540)
element  fractional position   moment (μB)
O        0.2651 0.8764 0.0282  +0.57
O        0.9913 0.5795 0.4794  +0.57
O        0.4670 0.0577 0.4310  -0.57
O        0.7898 0.3984 0.0772  -0.57
O        0.7651 0.3763 0.0284  -0.57
O        0.4914 0.0794 0.4797  -0.57
O        0.9669 0.5574 0.4307  +0.57
O        0.2896 0.8982 0.0769  +0.57

Starting structure, polymorph S3, as r²SCAN+rVV10 relaxed it
atoms  volume (Å³ an atom)
16     20.628

The state that goes on, after relaxation of the cell and atoms in r²SCAN+D4, polymorph S3
state    atoms  volume (Å³ an atom)  space group  E (eV)        gap (eV)  moments (μB)
start 1  16     21.438               R-3m         -27324.08006  2.51      O |m| 0.00 to 0.57

The primitive cell to which the supercells and wavevectors below refer, and its spins, polymorph S3
a =   4.7967  -2.7694   0.0000  (Å; length 5.539)
b =   4.7967   2.7694  -0.0000  (Å; length 5.539)
c =   1.5952   2.7693  12.9104  (Å; length 13.300)
element  fractional position   moment (μB)
O        0.9842 0.5322 0.4531  +0.57

Collinear spin orders in r²SCAN, polymorph S3, with each oxygen molecule as one spin at its centre: the lowest 12 of 12, each against parallel spins in its own supercell (rows of the matrix on the primitive cell)
supercell    spins  above parallel (meV a primitive cell)  gap (eV)
101/010/002  ud     -0.108                                 2.50
100/011/002  ud     -0.108                                 2.50
100/012/004  udud   -0.108                                 2.50
101/013/004  udud   -0.108                                 2.51
101/012/004  udud   -0.108                                 2.51
101/012/003  uud    -0.107                                 2.50
100/011/003  uud    -0.072                                 2.50
100/011/004  udud   -0.054                                 2.50
100/013/004  uudd   -0.054                                 2.50
101/010/004  uudd   -0.054                                 2.50
100/010/003  uud    -0.001                                 2.49
100/010/002  ud     0.000                                  2.49

The order that is called the lowest from here on, polymorph S3
ud in 100/011/002
It lies 0.000 meV a primitive cell above ud in 101/010/002, and is taken because a near-tie goes to the earlier supercell in a fixed list, and to parallel spins.

Heisenberg fit, E = −Σ J s·s′ over pairs of unit spins within 13.61 Å, polymorph S3: 12 orders, rms energy 0.083 meV, rms miss of an order that is left out 0.000 meV
pair  distance (Å)  pairs a cell  J (meV)  error (meV)
O–O   5.54–5.54     3             -0.027   0.000
O–O   9.59–9.59     3             -0.000   0.000
O–O   11.08–11.08   3             0.000    0.000
O–O   13.30–13.30   3             -0.000   0.000

Our DFT code, HSE06, polymorph S3, the lowest order, run in supercell 100/011/002
Crystal: 32 atoms, lattice volume = 686.005 Å³
Magnetization: 0.0000 μB (112.0000 up, 112.0000 down)
Absolute magnetization: 4.1543 μB (∫|ρ↑−ρ↓|, with the PAW one-centre terms)
E sigma→0 (E₀):  -54536.348878 eV

Our DFT code, HSE06, polymorph S3, a rival (uu in 100/011/002), run in supercell 100/011/002
Crystal: 32 atoms, lattice volume = 686.005 Å³
Magnetization: 4.0000 μB (114.0000 up, 110.0000 down)
Absolute magnetization: 4.1739 μB (∫|ρ↑−ρ↓|, with the PAW one-centre terms)
E sigma→0 (E₀):  -54536.348778 eV

That rival above the lowest order, polymorph S3. It is the closest among the orders that fit one supercell with the lowest, kept their moments before the hybrid and differ from it in the fitted pairs' alignments. The hybrid's difference is rounded to a hundredth of a meV
functional  meV a primitive cell
r²SCAN      0.108
HSE06       0.050
other orders that lie below that rival in r²SCAN and weren't run in HSE06: 10, the nearest within 0.000 meV of the lowest

No Monte Carlo for polymorph S3, as the fit doesn't determine the couplings: the orders' rms energy is under a tenth of a meV
range of the orders' energies, a spin, over k_B (K): 1.25

The lowest order after its own relaxation in r²SCAN+D4, polymorph S3. A supercell has its own k-mesh, so this energy doesn't compare with the primitive cell's
state         atoms  volume (Å³ an atom)  space group  E (eV)        gap (eV)  moments (μB)
lowest order  32     21.438               R-3m         -54648.16332  2.515     O |m| 0.00 to 0.57


Our DFT code, the lowest of the runs with spin–orbit coupling, polymorph S3. Fully relativistic potentials give this energy a zero of its own
Magnetization: |M| = 0.0000 μB,  M = (-0.0000, +0.0000, -0.0000) μB
E sigma→0 (E₀):  -54636.815856 eV

Our DFT code, high-frequency dielectric tensor by linear response in HSE06, polymorph S3, and the hybrid's share of exact exchange
  2.154   -0.001   -0.001
 -0.001    2.152   -0.002
 -0.001   -0.002    2.121
3 / trace = 3 / 6.427 = 0.467
Our DFT code warned that the k-mesh looks too coarse for this response.

On the structure relaxed in r2SCAN+EpsX+D4, polymorph S3 (32 atoms, R-3m, 20.688 Å³ an atom). The gaps are between the points of a coarse k-mesh, and so are upper limits
method and order                E (eV)        gap (eV)  net moment (μB)  moments (μB)
r2SCAN+EpsX+D4, lowest order    -54630.8874   7.537     0.0              O |m| 0.00 to 0.57
r2SCAN+EpsX+D4, parallel spins  -54630.88735  7.518     4.0              O |m| 0.00 to 0.57
HSE06+D4, lowest order          -54540.60016  4.138     0.0              O |m| 0.00 to 0.53

The lowest order's own cell after that relaxation, and its moments over 0.3 μB, polymorph S3
a =  -4.7617   2.7490  -0.0011  (Å; length 5.498)
b =   4.7551   8.2356   0.0012  (Å; length 9.510)
c =  -1.5876   2.7470 -12.6619  (Å; length 13.053)
element  fractional position   moment (μB)
O        0.4765 0.9929 0.5463  +0.57
O        0.5227 0.0080 0.4539  +0.57
O        0.9765 0.4929 0.5463  -0.57
O        0.0227 0.5081 0.4539  -0.57

Starting structure, polymorph S4, as r²SCAN+rVV10 relaxed it
atoms  volume (Å³ an atom)
32     20.827

The state that goes on, after relaxation of the cell and atoms in r²SCAN+D4, polymorph S4
state    atoms  volume (Å³ an atom)  space group  E (eV)        gap (eV)  moments (μB)
start 1  32     21.26                P-3m1        -54648.15879  2.483     O |m| 0.00 to 0.57

The primitive cell to which the supercells and wavevectors below refer, and its spins, polymorph S4
a =   5.5396  -0.0011  -0.0012  (Å; length 5.540)
b =  -2.7710   4.7957   0.0001  (Å; length 5.539)
c =  -0.0049   0.0218  25.6106  (Å; length 25.611)
element  fractional position   moment (μB)
O        0.3346 0.1683 0.7260  +0.57
O        0.6660 0.8324 0.2738  +0.57

Collinear spin orders in r²SCAN, polymorph S4, with each oxygen molecule as one spin at its centre: the lowest 14 of 14, each against parallel spins in its own supercell (rows of the matrix on the primitive cell)
supercell    spins   above parallel (meV a primitive cell)  gap (eV)
100/011/002  uudd    -0.214                                 2.48
100/011/002  uddu    -0.214                                 2.48
100/020/001  uddu    -0.214                                 2.48
100/020/001  uudd    -0.214                                 2.48
101/011/003  uuuddd  -0.214                                 2.48
101/011/003  uuuudd  -0.214                                 2.48
100/011/003  uuduud  -0.143                                 2.47
100/011/003  uuuddu  -0.143                                 2.47
100/011/003  uududd  -0.143                                 2.47
100/011/003  uuuddd  -0.143                                 2.47
100/010/003  uuuddd  -0.001                                 2.46
100/010/001  ud      0.000                                  2.46
100/010/002  uudd    0.000                                  2.46
100/010/002  uddu    0.000                                  2.46

The order that is called the lowest from here on, polymorph S4
uudd in 100/011/002

Heisenberg fit, E = −Σ J s·s′ over pairs of unit spins within 13.61 Å, polymorph S4: 14 orders, rms energy 0.160 meV, rms miss of an order that is left out 0.000 meV
pair  distance (Å)  pairs a cell  J (meV)  error (meV)
O–O   5.54–5.54     6             -0.027   0.000
O–O   9.59–9.60     6             -0.000   0.000
O–O   11.07–11.08   6             -0.000   0.000
O–O   13.18–13.18   3             0.000    0.000
O–O   13.21–13.22   3             -0.000   0.000

Our DFT code, HSE06, polymorph S4, the lowest order, run in supercell 100/011/002
Crystal: 64 atoms, lattice volume = 1360.629 Å³
Magnetization: 0.0000 μB (224.0000 up, 224.0000 down)
Absolute magnetization: 8.3091 μB (∫|ρ↑−ρ↓|, with the PAW one-centre terms)
E sigma→0 (E₀):  -109072.652959 eV

Our DFT code, HSE06, polymorph S4, a rival (uddu in 100/011/002), run in supercell 100/011/002
Crystal: 64 atoms, lattice volume = 1360.629 Å³
Magnetization: 0.0000 μB (224.0000 up, 224.0000 down)
Absolute magnetization: 8.3090 μB (∫|ρ↑−ρ↓|, with the PAW one-centre terms)
E sigma→0 (E₀):  -109072.652959 eV

That rival above the lowest order, polymorph S4. It is the closest among the orders that fit one supercell with the lowest, kept their moments before the hybrid and differ from it in the fitted pairs' alignments. The hybrid's difference is rounded to a hundredth of a meV
functional  meV a primitive cell
r²SCAN      0.000
HSE06       -0.000

Classical Monte Carlo on the fitted couplings, without anisotropy, polymorph S4. The order parameter m is the root of the spins' share in their strongest wavevector, and the other columns are the largest cell's. χ is from the net moment's mean square with nothing subtracted, so in a cell with a net moment it grows with the cell
T (K)   m, 400 spins  m, 1024 spins  m, 3872 spins  C (k_B a spin)  χ (μB/T a spin)  net moment / saturation  wavevector
0.0271  0.481         0.480          0.329          1.06            0.296            0.002                    0.318 0.364 0.75
0.036   0.472         0.471          0.352          0.91            0.282            0.003                    0.318 0.318 0.75
0.0478  0.453         0.448          0.325          1.16            0.316            0.003                    0.318 0.364 0.25
0.0634  0.464         0.541          0.311          1.17            0.312            0.004                    0.318 0.364 0.5
0.0841  0.389         0.398          0.273          1.48            0.335            0.005                    0.318 0.318 0.25
0.112   0.327         0.279          0.181          1.66            0.325            0.005                    0.364 0.318 0
0.148   0.273         0.202          0.117          0.87            0.299            0.006                    0.318 0.318 0.75
0.197   0.234         0.162          0.091          0.56            0.304            0.007                    0.318 0.318 0

Peaks in that Monte Carlo, polymorph S4
spins  peak of m's variance (K)  maximum of smoothed C (K)  its height (k_B a spin)
400    0.07                      0.073                      1.44
1024   0.07                      0.0841                     1.65
3872   0.09                      0.0903                     1.55
peak of m's variance for 8 sets of couplings drawn from the fit's errors, each cooled through half as many temperatures, 400 spins (K): 0.04, 0.07, 0.06, 0.07, 0.07, 0.07, 0.07, 0.01
their standard deviation (K): 0.02
m at the lowest temperature (0.0124 K), from the smallest cell to the largest: 0.495, 0.492, 0.334
the largest cell's strongest wavevector at the 28 temperatures below the peak: 0.318 0.318 0.25 at 8; 0.318 0.364 0.25 at 6; 0.318 0.364 0 at 4; 0.318 0.364 0.75 at 3; others at 7
its highest m there: 0.384, too low to establish an order with one wavevector

The lowest order after its own relaxation in r²SCAN+D4, polymorph S4. A supercell has its own k-mesh, so this energy doesn't compare with the primitive cell's
state         atoms  volume (Å³ an atom)  space group  E (eV)         gap (eV)  moments (μB)
lowest order  64     21.26                P-3m1        -109296.32378  2.489     O |m| 0.00 to 0.57


Our DFT code, the lowest of the runs with spin–orbit coupling, polymorph S4. Fully relativistic potentials give this energy a zero of its own
Magnetization: |M| = 0.0000 μB,  M = (+0.0000, -0.0000, +0.0000) μB
E sigma→0 (E₀):  -109273.611304 eV



Our DFT code, high-frequency dielectric tensor by linear response in HSE06, polymorph S4, and the hybrid's share of exact exchange
  2.166   -0.000    0.000
 -0.000    2.166   -0.000
  0.000   -0.000    2.139
3 / trace = 3 / 6.471 = 0.464

On the structure relaxed in r2SCAN+EpsX+D4, polymorph S4 (64 atoms, P-3m1, 20.715 Å³ an atom). The gaps are between the points of a coarse k-mesh, and so are upper limits
method and order                E (eV)         gap (eV)  net moment (μB)  moments (μB)
r2SCAN+EpsX+D4, lowest order    -109261.97332  7.511     0.0              O |m| 0.00 to 0.57
r2SCAN+EpsX+D4, parallel spins  -109261.97322  7.492     8.0              O |m| 0.00 to 0.57
HSE06+D4, lowest order          -109081.20798  4.142     0.0              O |m| 0.00 to 0.53

The lowest order's own cell after that relaxation, and its moments over 0.3 μB, polymorph S4
a =  -5.4983   0.0000   0.0002  (Å; length 5.498)
b =  -0.0006   9.5106  -0.0019  (Å; length 9.511)
c =  -2.7493   4.7363 -25.3540  (Å; length 25.939)
element  fractional position   moment (μB)
O        0.1126 0.4469 0.2734  +0.57
O        0.8876 0.5531 0.7268  +0.57
O        0.8635 0.5308 0.7729  +0.57
O        0.1354 0.4706 0.2273  +0.57
O        0.6126 0.9469 0.2734  -0.57
O        0.3875 0.0532 0.7268  -0.57
O        0.3636 0.0307 0.7729  -0.57
O        0.6354 0.9706 0.2273  -0.57

Starting structure, polymorph S5, as r²SCAN+rVV10 relaxed it
atoms  volume (Å³ an atom)
16     20.616

The state that goes on, after relaxation of the cell and atoms in r²SCAN+D4, polymorph S5
state    atoms  volume (Å³ an atom)  space group  E (eV)        gap (eV)  moments (μB)
start 1  16     21.41                R-3m         -27324.07974  2.503     O |m| 0.00 to 0.57

The primitive cell to which the supercells and wavevectors below refer, and its spins, polymorph S5
a =   4.7954  -2.7685  -0.0002  (Å; length 5.537)
b =   4.7962   2.7699   0.0010  (Å; length 5.539)
c =  -3.2016   0.0022  12.8965  (Å; length 13.288)
element  fractional position   moment (μB)
O        0.0157 0.0164 0.0467  +0.57

Collinear spin orders in r²SCAN, polymorph S5, with each oxygen molecule as one spin at its centre: the lowest 13 of 13, each against parallel spins in its own supercell (rows of the matrix on the primitive cell)
supercell    spins  above parallel (meV a primitive cell)  gap (eV)
101/011/002  ud     -0.107                                 2.50
102/013/004  uudd   -0.107                                 2.50
101/012/004  udud   -0.107                                 2.50
101/013/004  udud   -0.107                                 2.50
100/012/004  udud   -0.107                                 2.50
100/011/002  ud     -0.107                                 2.50
101/012/003  uud    -0.107                                 2.50
100/012/003  uud    -0.072                                 2.49
103/013/004  uudd   -0.054                                 2.49
101/011/004  uudd   -0.054                                 2.49
100/011/004  udud   -0.054                                 2.49
100/010/003  uud    -0.001                                 2.48
100/010/002  ud     0.000                                  2.48

The order that is called the lowest from here on, polymorph S5
ud in 100/011/002
It lies 0.000 meV a primitive cell above ud in 101/011/002, and is taken because a near-tie goes to the earlier supercell in a fixed list, and to parallel spins.

Heisenberg fit, E = −Σ J s·s′ over pairs of unit spins within 13.61 Å, polymorph S5: 13 orders, rms energy 0.085 meV, rms miss of an order that is left out 0.000 meV
pair  distance (Å)  pairs a cell  J (meV)  error (meV)
O–O   5.54–5.54     3             -0.027   0.000
O–O   9.59–9.59     3             -0.000   0.000
O–O   11.07–11.08   3             -0.000   0.000
O–O   13.29–13.29   3             -0.000   0.000

Our DFT code, HSE06, polymorph S5, the lowest order, run in supercell 100/011/002
Crystal: 32 atoms, lattice volume = 685.114 Å³
Magnetization: 0.0000 μB (112.0000 up, 112.0000 down)
Absolute magnetization: 4.1545 μB (∫|ρ↑−ρ↓|, with the PAW one-centre terms)
E sigma→0 (E₀):  -54536.345863 eV

Our DFT code, HSE06, polymorph S5, a rival (uu in 100/011/002), run in supercell 100/011/002
Crystal: 32 atoms, lattice volume = 685.114 Å³
Magnetization: 4.0000 μB (114.0000 up, 110.0000 down)
Absolute magnetization: 4.1741 μB (∫|ρ↑−ρ↓|, with the PAW one-centre terms)
E sigma→0 (E₀):  -54536.345763 eV

That rival above the lowest order, polymorph S5. It is the closest among the orders that fit one supercell with the lowest, kept their moments before the hybrid and differ from it in the fitted pairs' alignments. The hybrid's difference is rounded to a hundredth of a meV
functional  meV a primitive cell
r²SCAN      0.107
HSE06       0.050
other orders that lie below that rival in r²SCAN and weren't run in HSE06: 11, the nearest within 0.000 meV of the lowest

No Monte Carlo for polymorph S5, as the fit doesn't determine the couplings: the orders' rms energy is under a tenth of a meV
range of the orders' energies, a spin, over k_B (K): 1.25

The lowest order after its own relaxation in r²SCAN+D4, polymorph S5. A supercell has its own k-mesh, so this energy doesn't compare with the primitive cell's
state         atoms  volume (Å³ an atom)  space group  E (eV)        gap (eV)  moments (μB)
lowest order  32     21.41                R-3m         -54648.16261  2.508     O |m| 0.00 to 0.57


Our DFT code, the lowest of the runs with spin–orbit coupling, polymorph S5. Fully relativistic potentials give this energy a zero of its own
Magnetization: |M| = 0.0000 μB,  M = (+0.0000, -0.0000, -0.0000) μB
E sigma→0 (E₀):  -54636.813962 eV

Our DFT code, high-frequency dielectric tensor by linear response in HSE06, polymorph S5, and the hybrid's share of exact exchange
  2.154    0.000    0.003
  0.000    2.157   -0.000
  0.003   -0.000    2.123
3 / trace = 3 / 6.434 = 0.466
Our DFT code warned that the k-mesh looks too coarse for this response.
